# Ordering by a cluster expansion and Monte Carlo: K3Na7Li8Si6O3F36

DFT here is VASP in r²SCAN+rVV10.

## The cells

The lattice of K3Na7Li8Si6O3F36 (F1), in its primitive cell (Å, degrees and fractional coordinates), with the shared sites' fillings Li 0.533, Na 0.467
P1; a 7.670, b 10.508, c 10.691, α 116.9, β 91.3, γ 98.2
O 0.041 0.054 0.549
O 0.066 0.504 0.963
O 0.009 0.547 0.508
K 0.510 0.412 0.676
K 0.239 0.261 0.264
K 0.525 0.660 0.376
Si 0.818 0.436 0.449
Si 0.202 0.618 0.603
Si 0.232 0.451 0.023
Si 0.851 0.985 0.580
Si 0.208 0.064 0.458
Si 0.885 0.580 0.012
Li/Na 0.848 0.870 0.252
Li/Na 0.829 0.026 0.060
Li/Na 0.208 0.636 0.888
Li/Na 0.977 0.147 0.903
Li/Na 0.850 0.727 0.742
Li/Na 0.237 0.971 0.667
Li/Na 0.587 0.795 0.014
Li/Na 0.231 0.932 0.937
Li/Na 0.529 0.217 0.921
Li/Na 0.250 0.829 0.185
Li/Na 0.645 0.120 0.363
Li/Na 0.564 0.901 0.784
Li/Na 0.834 0.357 0.145
Li/Na 0.024 0.667 0.377
Li/Na 0.014 0.315 0.676
F 0.617 0.326 0.383
F 0.663 0.912 0.617
F 0.398 0.393 0.081
F 0.991 0.735 0.022
F 0.380 0.074 0.362
F 0.397 0.700 0.704
F 0.227 0.889 0.396
F 0.807 0.528 0.851
F 0.299 0.615 0.163
F 0.820 0.147 0.704
F 0.712 0.558 0.571
F 0.234 0.746 0.546
F 0.732 0.000 0.456
F 0.357 0.109 0.595
F 0.371 0.497 0.925
F 0.314 0.514 0.477
F 0.775 0.504 0.336
F 0.767 0.438 0.012
F 0.717 0.840 0.884
F 0.696 0.968 0.179
F 0.380 0.021 0.841
F 0.071 0.060 0.025
F 0.743 0.161 0.999
F 0.350 0.826 0.014
F 0.101 0.399 0.123
F 0.956 0.958 0.705
F 0.079 0.015 0.307
F 0.710 0.670 0.068
F 0.834 0.352 0.549
F 0.109 0.738 0.746
F 0.950 0.649 0.184
F 0.183 0.283 0.887
F 0.207 0.237 0.506
F 0.187 0.507 0.679
F 0.903 0.305 0.317
F 0.862 0.814 0.458

The last line of VASP's OSZICAR on the fine mesh, in eV for the primitive cell
F1-1, 63 atoms: 1 F= -.45497630E+03 E0= -.45497630E+03  d E =-.105014E-10
F1-6, 63 atoms: 1 F= -.45485734E+03 E0= -.45485734E+03  d E =-.124984E-23
F1-27, 63 atoms: 1 F= -.45464544E+03 E0= -.45464544E+03  d E =-.592730E-42
O4, 63 atoms: 1 F= -.45455433E+03 E0= -.45455433E+03  d E =-.451860E-19
O5, 63 atoms: 1 F= -.45445103E+03 E0= -.45445103E+03  d E =-.131026E-25
O6, 63 atoms: 1 F= -.45436514E+03 E0= -.45436514E+03  d E =-.290397E-41
O7, 63 atoms: 1 F= -.45435942E+03 E0= -.45435942E+03  d E =-.343389E-17
F1-188, 63 atoms: 1 F= -.45431653E+03 E0= -.45431653E+03  d E =-.526890E-37
O9, 63 atoms: 1 F= -.45429877E+03 E0= -.45429877E+03  d E =-.521429E-11
O10, 63 atoms: 1 F= -.45421490E+03 E0= -.45421490E+03  d E =-.244715E-24
O11, 63 atoms: 1 F= -.45410914E+03 E0= -.45410914E+03  d E =-.355837E-11
O12, 63 atoms: 1 F= -.45406026E+03 E0= -.45406026E+03  d E =-.314516E-27
O13, 63 atoms: 1 F= -.45400538E+03 E0= -.45400538E+03  d E =-.219082E-39
O14, 63 atoms: 1 F= -.45383666E+03 E0= -.45383666E+03  d E =-.336093E-13
F1-SQS, 63 atoms: 1 F= -.45372795E+03 E0= -.45372795E+03  d E =-.161640E-21

Orderings in DFT, in meV per atom from the lowest. Those without an earlier name are named O with their rank
| Ordering | Atoms | Space group | Volume (Å³/atom) | Gap in r²SCAN+rVV10 (eV) | DFT | Predicted with it left out |
| --- | --- | --- | --- | --- | --- | --- |
| F1-1 | 63 | P1 | 11.71 | 6.542 | 0.00 | 1.79 |
| F1-6 | 63 | P1 | 11.72 | 6.516 | 1.89 | 1.96 |
| F1-27 | 63 | P1 | 11.75 | 6.335 | 5.25 | 5.30 |
| O4 | 63 | P1 | 11.65 | 6.559 | 6.70 | 6.87 |
| O5 | 63 | P1 | 11.75 | 6.529 | 8.34 | 8.06 |
| O6 | 63 | P1 | 11.73 | 6.498 | 9.70 | 7.73 |
| O7 | 63 | P1 | 11.78 | 6.291 | 9.79 | 7.81 |
| F1-188 | 63 | P1 | 11.76 | 6.550 | 10.47 | 9.89 |
| O9 | 63 | P1 | 11.75 | 6.475 | 10.75 | 11.46 |
| O10 | 63 | P1 | 11.69 | 6.488 | 12.09 | 11.82 |
| O11 | 63 | P1 | 11.66 | 6.395 | 13.76 | 12.65 |
| O12 | 63 | P1 | 11.72 | 6.573 | 14.54 | 16.48 |
| O13 | 63 | P1 | 11.79 | 6.659 | 15.41 | 15.10 |
| O14 | 63 | P1 | 11.71 | 6.404 | 18.09 | 19.15 |
| F1-SQS | 63 | P1 | 11.52 | 6.669 | 19.82 | 20.57 |

## The lowest new orderings as DFT relaxed them

O4: a 7.529, b 10.554, c 10.602, α 117.8, β 92.9, γ 97.0
O 0.998 0.054 0.524
O 0.040 0.483 0.953
O 0.004 0.566 0.524
K 0.524 0.433 0.684
K 0.264 0.249 0.259
K 0.536 0.647 0.368
Si 0.823 0.432 0.443
Si 0.212 0.619 0.610
Si 0.219 0.445 0.025
Si 0.840 0.968 0.577
Si 0.199 0.056 0.459
Si 0.867 0.579 0.987
Na 0.861 0.858 0.260
Li 0.834 0.055 0.069
Na 0.219 0.650 0.908
Li 0.975 0.128 0.904
Na 0.851 0.745 0.727
Li 0.234 0.949 0.679
Li 0.603 0.844 0.031
Li 0.242 0.943 0.943
Na 0.534 0.225 0.895
Li 0.250 0.869 0.195
Na 0.692 0.130 0.399
Li 0.544 0.883 0.778
Li 0.847 0.385 0.127
Na 0.064 0.644 0.348
Na 0.021 0.313 0.701
F 0.623 0.310 0.363
F 0.679 0.879 0.634
F 0.400 0.399 0.092
F 0.017 0.744 0.071
F 0.396 0.054 0.381
F 0.424 0.688 0.711
F 0.183 0.868 0.373
F 0.866 0.585 0.832
F 0.290 0.623 0.152
F 0.786 0.127 0.701
F 0.688 0.551 0.545
F 0.258 0.753 0.559
F 0.677 0.946 0.449
F 0.321 0.069 0.605
F 0.350 0.465 0.907
F 0.311 0.508 0.470
F 0.788 0.482 0.312
F 0.711 0.425 0.913
F 0.713 0.885 0.902
F 0.734 0.990 0.187
F 0.385 0.008 0.841
F 0.071 0.055 0.016
F 0.781 0.196 0.005
F 0.361 0.867 0.045
F 0.102 0.420 0.150
F 0.991 0.969 0.710
F 0.099 0.032 0.298
F 0.695 0.681 0.029
F 0.831 0.362 0.561
F 0.143 0.754 0.768
F 0.857 0.592 0.155
F 0.161 0.263 0.902
F 0.234 0.237 0.529
F 0.192 0.503 0.680
F 0.936 0.303 0.333
F 0.880 0.798 0.461
Energy 6.70 meV per atom.

O5: a 7.593, b 10.352, c 10.777, α 117.9, β 90.2, γ 97.6
O 0.040 0.068 0.567
O 0.073 0.486 0.952
O 0.029 0.555 0.509
K 0.505 0.421 0.668
K 0.235 0.251 0.255
K 0.530 0.644 0.380
Si 0.829 0.453 0.449
Si 0.216 0.623 0.613
Si 0.239 0.434 0.015
Si 0.841 0.988 0.587
Si 0.197 0.073 0.458
Si 0.885 0.567 0.998
Na 0.804 0.853 0.259
Li 0.827 0.014 0.047
Li 0.211 0.623 0.894
Na 0.964 0.146 0.907
Li 0.872 0.763 0.731
Na 0.253 0.999 0.684
Li 0.595 0.796 0.997
Li 0.240 0.919 0.932
Li 0.538 0.210 0.969
Na 0.220 0.825 0.176
Na 0.658 0.142 0.359
Li 0.556 0.884 0.776
Li 0.848 0.359 0.153
Na 0.072 0.674 0.367
Na 0.997 0.323 0.694
F 0.614 0.361 0.383
F 0.644 0.905 0.618
F 0.404 0.372 0.077
F 0.993 0.714 0.979
F 0.361 0.073 0.343
F 0.413 0.699 0.716
F 0.231 0.893 0.407
F 0.799 0.482 0.830
F 0.289 0.599 0.168
F 0.807 0.147 0.728
F 0.729 0.594 0.574
F 0.273 0.750 0.553
F 0.721 0.022 0.475
F 0.366 0.135 0.586
F 0.386 0.494 0.929
F 0.333 0.503 0.490
F 0.810 0.519 0.328
F 0.774 0.433 0.030
F 0.726 0.849 0.873
F 0.691 0.962 0.159
F 0.407 0.022 0.867
F 0.070 0.037 0.020
F 0.737 0.173 0.035
F 0.352 0.804 0.992
F 0.093 0.370 0.107
F 0.945 0.936 0.698
F 0.051 0.006 0.312
F 0.705 0.662 0.046
F 0.822 0.363 0.547
F 0.120 0.758 0.752
F 0.960 0.667 0.174
F 0.207 0.260 0.872
F 0.181 0.247 0.497
F 0.179 0.518 0.697
F 0.904 0.305 0.313
F 0.855 0.818 0.448
Energy 8.34 meV per atom.

## Every temperature

Canonical Monte Carlo (mchammer), cooling 16 boxes of 6×4×4 cells with 1440 shared sites, for about 190 kept sweeps at each temperature. Energies are from the lowest ordering in DFT, and ± is the standard error over the boxes. Vibrations are left out. The random limit has 20.35 meV per atom (its height over that ordering's fitted energy varies by ± 1.97 over refits), and an entropy of 0.1645 k per atom, from which the rest is integrated. Its error grows on cooling, and can take it below zero
| T (K) | Energy (meV/atom) | Heat capacity (k per shared site) | Entropy (k/atom) | Free energy (meV/atom) |
| --- | --- | --- | --- | --- |
| 40000 | 19.45 ± 0.01 | 0.001 ± 0.000 | 0.1644 | −547.14 |
| 16000 | 18.51 ± 0.02 | 0.005 ± 0.000 | 0.1639 | −207.47 |
| 9000 | 17.30 ± 0.02 | 0.015 ± 0.000 | 0.1627 | −108.87 |
| 6000 | 15.92 ± 0.02 | 0.033 ± 0.001 | 0.1605 | −67.04 |
| 4000 | 13.94 ± 0.01 | 0.071 ± 0.002 | 0.1557 | −39.72 |
| 3000 | 12.11 ± 0.01 | 0.110 ± 0.003 | 0.1495 | −26.53 |
| 2400 | 10.51 ± 0.01 | 0.138 ± 0.004 | 0.1425 | −18.96 |
| 2000 | 9.12 ± 0.01 | 0.184 ± 0.006 | 0.1351 | −14.17 |
| 1700 | 7.82 ± 0.01 | 0.232 ± 0.006 | 0.1269 | −10.77 |
| 1450 | 6.62 ± 0.01 | 0.260 ± 0.007 | 0.1180 | −8.13 |
| 1319 | 5.91 ± 0.01 | 0.271 ± 0.005 | 0.1121 | −6.83 |
| 1268 | 5.62 ± 0.01 | 0.272 ± 0.004 | 0.1095 | −6.34 |
| 1200 | 5.23 ± 0.01 | 0.278 ± 0.005 | 0.1058 | −5.71 |
| 1167 | 5.04 ± 0.01 | 0.280 ± 0.003 | 0.1039 | −5.41 |
| 1116 | 4.73 ± 0.00 | 0.284 ± 0.005 | 0.1008 | −4.96 |
| 1050 | 4.35 ± 0.00 | 0.287 ± 0.004 | 0.0967 | −4.40 |
| 1015 | 4.14 ± 0.00 | 0.303 ± 0.004 | 0.0943 | −4.11 |
| 964 | 3.84 ± 0.00 | 0.285 ± 0.004 | 0.0908 | −3.70 |
| 900 | 3.46 ± 0.01 | 0.292 ± 0.005 | 0.0860 | −3.21 |
| 862 | 3.23 ± 0.00 | 0.290 ± 0.006 | 0.0831 | −2.94 |
| 812 | 2.93 ± 0.01 | 0.290 ± 0.005 | 0.0789 | −2.59 |
| 780 | 2.74 ± 0.00 | 0.293 ± 0.006 | 0.0761 | −2.37 |
| 680 | 2.17 ± 0.00 | 0.278 ± 0.007 | 0.0669 | −1.76 |
| 600 | 1.74 ± 0.01 | 0.258 ± 0.009 | 0.0591 | −1.32 |
| 520 | 1.34 ± 0.01 | 0.217 ± 0.009 | 0.0509 | −0.94 |
| 450 | 1.02 ± 0.01 | 0.210 ± 0.011 | 0.0432 | −0.65 |
| 390 | 0.76 ± 0.01 | 0.167 ± 0.008 | 0.0358 | −0.45 |
| 340 | 0.57 ± 0.01 | 0.179 ± 0.009 | 0.0298 | −0.30 |
| 300 | 0.43 ± 0.00 | 0.175 ± 0.009 | 0.0247 | −0.21 |
| 260 | 0.30 ± 0.00 | 0.124 ± 0.009 | 0.0193 | −0.13 |
| 225 | 0.21 ± 0.00 | 0.128 ± 0.015 | 0.0149 | −0.08 |
| 195 | 0.14 ± 0.00 | 0.089 ± 0.010 | 0.0110 | −0.05 |
| 170 | 0.09 ± 0.00 | 0.052 ± 0.006 | 0.0078 | −0.03 |
| 145 | 0.05 ± 0.00 | 0.043 ± 0.007 | 0.0053 | −0.01 |
| 125 | 0.03 ± 0.00 | 0.016 ± 0.004 | 0.0031 | −0.01 |
| 105 | 0.01 ± 0.00 | 0.015 ± 0.005 | 0.0016 | 0.00 |
| 90 | 0.01 ± 0.00 | 0.006 ± 0.002 | 0.0014 | 0.00 |
| 75 | 0.01 ± 0.00 | 0.004 ± 0.002 | 0.0005 | 0.00 |
| 62 | 0.00 ± 0.00 | 0.000 ± 0.000 | 0.0003 | 0.00 |
| 50 | 0.00 ± 0.00 | 0.003 ± 0.002 | −0.0003 | 0.00 |
| 40 | 0.00 ± 0.00 | 0.000 ± 0.000 | −0.0003 | 0.00 |

Order of Li/Na in those boxes. α is the Warren–Cowley parameter of a shell, with its number of neighbours: negative where unlike neighbours are commoner than by chance. The strongest wave's share of the occupations' variance, and the correlation beyond a quarter of the box along each axis (a root mean square), are near 0 without long-range order. Both leave out the order that comes from each element's preference for kinds of site, which the next table has, so they are also 0 in a crystal that is fully ordered in that way
| T (K) | α at 2.69 Å (0.267) | α at 3.27 Å (5.33) | α at 3.93 Å (0.667) | α at 4.19 Å (0.533) | α at 4.44 Å (0.133) | Strongest wave | Far along a | Far along b | Far along c |
| --- | --- | --- | --- | --- | --- | --- | --- | --- | --- |
| 40000 | 0.000 | −0.001 | 0.001 | −0.002 | −0.015 | 0.034 | 0.03 | 0.03 | 0.03 |
| 16000 | 0.012 | −0.003 | −0.003 | 0.000 | −0.013 | 0.034 | 0.03 | 0.03 | 0.03 |
| 9000 | 0.017 | −0.008 | −0.011 | 0.006 | −0.011 | 0.034 | 0.03 | 0.03 | 0.03 |
| 6000 | 0.044 | −0.010 | −0.019 | 0.004 | −0.019 | 0.034 | 0.03 | 0.03 | 0.03 |
| 4000 | 0.075 | −0.015 | −0.032 | 0.007 | −0.007 | 0.032 | 0.03 | 0.03 | 0.03 |
| 3000 | 0.126 | −0.021 | −0.046 | 0.007 | 0.010 | 0.031 | 0.03 | 0.03 | 0.03 |
| 2400 | 0.184 | −0.025 | −0.060 | 0.003 | 0.032 | 0.030 | 0.02 | 0.03 | 0.03 |
| 2000 | 0.247 | −0.029 | −0.070 | −0.002 | 0.063 | 0.028 | 0.03 | 0.02 | 0.03 |
| 1700 | 0.312 | −0.035 | −0.081 | −0.011 | 0.105 | 0.026 | 0.02 | 0.02 | 0.02 |
| 1450 | 0.386 | −0.041 | −0.087 | −0.017 | 0.155 | 0.024 | 0.02 | 0.02 | 0.02 |
| 1319 | 0.432 | −0.044 | −0.091 | −0.025 | 0.191 | 0.023 | 0.02 | 0.02 | 0.02 |
| 1268 | 0.454 | −0.046 | −0.091 | −0.030 | 0.203 | 0.023 | 0.02 | 0.02 | 0.02 |
| 1200 | 0.485 | −0.048 | −0.093 | −0.032 | 0.224 | 0.022 | 0.02 | 0.02 | 0.02 |
| 1167 | 0.499 | −0.049 | −0.092 | −0.033 | 0.232 | 0.022 | 0.02 | 0.02 | 0.02 |
| 1116 | 0.528 | −0.051 | −0.093 | −0.037 | 0.255 | 0.021 | 0.02 | 0.02 | 0.02 |
| 1050 | 0.561 | −0.053 | −0.090 | −0.039 | 0.282 | 0.020 | 0.02 | 0.02 | 0.02 |
| 1015 | 0.581 | −0.055 | −0.089 | −0.042 | 0.297 | 0.020 | 0.02 | 0.02 | 0.02 |
| 964 | 0.611 | −0.057 | −0.087 | −0.043 | 0.322 | 0.019 | 0.02 | 0.02 | 0.02 |
| 900 | 0.650 | −0.060 | −0.082 | −0.046 | 0.355 | 0.018 | 0.02 | 0.02 | 0.02 |
| 862 | 0.677 | −0.062 | −0.079 | −0.047 | 0.377 | 0.018 | 0.02 | 0.02 | 0.02 |
| 812 | 0.709 | −0.065 | −0.074 | −0.048 | 0.412 | 0.017 | 0.02 | 0.02 | 0.02 |
| 780 | 0.730 | −0.067 | −0.068 | −0.048 | 0.431 | 0.016 | 0.02 | 0.02 | 0.02 |
| 680 | 0.801 | −0.074 | −0.051 | −0.048 | 0.508 | 0.015 | 0.01 | 0.01 | 0.01 |
| 600 | 0.851 | −0.082 | −0.030 | −0.043 | 0.579 | 0.013 | 0.01 | 0.01 | 0.01 |
| 520 | 0.903 | −0.090 | −0.003 | −0.039 | 0.664 | 0.011 | 0.01 | 0.01 | 0.01 |
| 450 | 0.939 | −0.099 | 0.024 | −0.034 | 0.737 | 0.010 | 0.01 | 0.01 | 0.01 |
| 390 | 0.965 | −0.108 | 0.056 | −0.025 | 0.808 | 0.008 | 0.01 | 0.01 | 0.01 |
| 340 | 0.979 | −0.117 | 0.082 | −0.018 | 0.863 | 0.007 | 0.01 | 0.01 | 0.01 |
| 300 | 0.988 | −0.124 | 0.105 | −0.017 | 0.904 | 0.006 | 0.01 | 0.01 | 0.01 |
| 260 | 0.994 | −0.132 | 0.127 | −0.014 | 0.941 | 0.004 | 0.00 | 0.00 | 0.00 |
| 225 | 0.997 | −0.138 | 0.146 | −0.010 | 0.965 | 0.003 | 0.00 | 0.00 | 0.00 |
| 195 | 0.999 | −0.143 | 0.162 | −0.007 | 0.980 | 0.002 | 0.00 | 0.00 | 0.00 |
| 170 | 1.000 | −0.148 | 0.174 | −0.007 | 0.990 | 0.002 | 0.00 | 0.00 | 0.00 |
| 145 | 1.000 | −0.151 | 0.183 | −0.006 | 0.996 | 0.001 | 0.00 | 0.00 | 0.00 |
| 125 | 1.000 | −0.153 | 0.189 | −0.005 | 0.999 | 0.000 | 0.00 | 0.00 | 0.00 |
| 105 | 1.000 | −0.154 | 0.193 | −0.005 | 1.000 | 0.000 | 0.00 | 0.00 | 0.00 |
| 90 | 1.000 | −0.154 | 0.193 | −0.005 | 1.000 | 0.000 | 0.00 | 0.00 | 0.00 |
| 75 | 1.000 | −0.155 | 0.195 | −0.005 | 1.000 | 0.000 | 0.00 | 0.00 | 0.00 |
| 62 | 1.000 | −0.155 | 0.195 | −0.004 | 1.000 | 0.000 | 0.00 | 0.00 | 0.00 |
| 50 | 1.000 | −0.155 | 0.196 | −0.004 | 1.000 | 0.000 | 0.00 | 0.00 | 0.00 |
| 40 | 1.000 | −0.155 | 0.196 | −0.005 | 1.000 | 0.000 | 0.00 | 0.00 | 0.00 |

The three sizes side by side, as 4×2×2 / 4×4×4 / 6×4×4 cells, with about 2667 / 376 / 190 kept sweeps at each temperature. A larger box whose energy stays above a smaller one's may have fallen out of equilibrium, and its entropy is then too high
| T (K) | Energy (meV/atom) | Heat capacity (k per shared site) | Strongest wave of Li/Na |
| --- | --- | --- | --- |
| 40000 | 19.46 / 19.43 / 19.45 | 0.00 / 0.00 / 0.00 | 0.16 / 0.05 / 0.03 |
| 16000 | 18.49 / 18.53 / 18.51 | 0.00 / 0.00 / 0.00 | 0.16 / 0.05 / 0.03 |
| 9000 | 17.28 / 17.29 / 17.30 | 0.02 / 0.02 / 0.01 | 0.16 / 0.05 / 0.03 |
| 6000 | 15.88 / 15.91 / 15.92 | 0.03 / 0.03 / 0.03 | 0.16 / 0.05 / 0.03 |
| 4000 | 13.90 / 13.90 / 13.94 | 0.07 / 0.07 / 0.07 | 0.15 / 0.05 / 0.03 |
| 3000 | 12.10 / 12.14 / 12.11 | 0.11 / 0.11 / 0.11 | 0.14 / 0.04 / 0.03 |
| 2400 | 10.47 / 10.51 / 10.51 | 0.15 / 0.15 / 0.14 | 0.14 / 0.04 / 0.03 |
| 2000 | 9.07 / 9.09 / 9.12 | 0.20 / 0.19 / 0.18 | 0.13 / 0.04 / 0.03 |
| 1700 | 7.81 / 7.82 / 7.82 | 0.22 / 0.23 / 0.23 | 0.12 / 0.04 / 0.03 |
| 1450 | 6.58 / 6.59 / 6.62 | 0.25 / 0.26 / 0.26 | 0.11 / 0.04 / 0.02 |
| 1319 | 5.89 / 5.90 / 5.91 | 0.27 / 0.27 / 0.27 | 0.10 / 0.03 / 0.02 |
| 1268 | 5.59 / 5.62 / 5.62 | 0.27 / 0.28 / 0.27 | 0.10 / 0.03 / 0.02 |
| 1200 | 5.20 / 5.23 / 5.23 | 0.28 / 0.28 / 0.28 | 0.10 / 0.03 / 0.02 |
| 1167 | 5.02 / 5.04 / 5.04 | 0.28 / 0.28 / 0.28 | 0.10 / 0.03 / 0.02 |
| 1116 | 4.73 / 4.74 / 4.73 | 0.29 / 0.28 / 0.28 | 0.09 / 0.03 / 0.02 |
| 1050 | 4.32 / 4.36 / 4.35 | 0.28 / 0.28 / 0.29 | 0.09 / 0.03 / 0.02 |
| 1015 | 4.12 / 4.15 / 4.14 | 0.29 / 0.29 / 0.30 | 0.09 / 0.03 / 0.02 |
| 964 | 3.80 / 3.83 / 3.84 | 0.30 / 0.30 / 0.29 | 0.08 / 0.03 / 0.02 |
| 900 | 3.42 / 3.45 / 3.46 | 0.29 / 0.29 / 0.29 | 0.08 / 0.03 / 0.02 |
| 862 | 3.21 / 3.24 / 3.23 | 0.29 / 0.30 / 0.29 | 0.08 / 0.03 / 0.02 |
| 812 | 2.90 / 2.94 / 2.93 | 0.28 / 0.28 / 0.29 | 0.07 / 0.02 / 0.02 |
| 780 | 2.71 / 2.75 / 2.74 | 0.27 / 0.28 / 0.29 | 0.07 / 0.02 / 0.02 |
| 680 | 2.16 / 2.18 / 2.17 | 0.27 / 0.28 / 0.28 | 0.06 / 0.02 / 0.01 |
| 600 | 1.72 / 1.75 / 1.74 | 0.26 / 0.26 / 0.26 | 0.06 / 0.02 / 0.01 |
| 520 | 1.32 / 1.35 / 1.34 | 0.24 / 0.25 / 0.22 | 0.05 / 0.02 / 0.01 |
| 450 | 1.00 / 1.02 / 1.02 | 0.21 / 0.20 / 0.21 | 0.04 / 0.01 / 0.01 |
| 390 | 0.75 / 0.76 / 0.76 | 0.19 / 0.19 / 0.17 | 0.03 / 0.01 / 0.01 |
| 340 | 0.56 / 0.57 / 0.57 | 0.17 / 0.17 / 0.18 | 0.03 / 0.01 / 0.01 |
| 300 | 0.41 / 0.42 / 0.43 | 0.16 / 0.16 / 0.18 | 0.02 / 0.01 / 0.01 |
| 260 | 0.29 / 0.29 / 0.30 | 0.14 / 0.12 / 0.12 | 0.01 / 0.01 / 0.00 |
| 225 | 0.19 / 0.20 / 0.21 | 0.12 / 0.11 / 0.13 | 0.01 / 0.00 / 0.00 |
| 195 | 0.11 / 0.13 / 0.14 | 0.11 / 0.09 / 0.09 | 0.01 / 0.00 / 0.00 |
| 170 | 0.07 / 0.09 / 0.09 | 0.09 / 0.08 / 0.05 | 0.00 / 0.00 / 0.00 |
| 145 | 0.03 / 0.05 / 0.05 | 0.06 / 0.05 / 0.04 | 0.00 / 0.00 / 0.00 |
| 125 | 0.00 / 0.03 / 0.03 | 0.01 / 0.02 / 0.02 | 0.00 / 0.00 / 0.00 |
| 105 | 0.00 / 0.01 / 0.01 | 0.00 / 0.01 / 0.01 | 0.00 / 0.00 / 0.00 |
| 90 | 0.00 / 0.00 / 0.01 | 0.00 / 0.00 / 0.01 | 0.00 / 0.00 / 0.00 |
| 75 | 0.00 / 0.00 / 0.01 | 0.00 / 0.00 / 0.00 | 0.00 / 0.00 / 0.00 |
| 62 | 0.00 / 0.00 / 0.00 | 0.00 / 0.00 / 0.00 | 0.00 / 0.00 / 0.00 |
| 50 | 0.00 / 0.00 / 0.00 | 0.00 / 0.00 / 0.00 | 0.00 / 0.00 / 0.00 |
| 40 | 0.00 / 0.00 / 0.00 | 0.00 / 0.00 / 0.00 | 0.00 / 0.00 / 0.00 |
